# Local structure and the atoms' vibrations: VXe2Se3N, polymorph S223

The nominal charges in VXe2Se3N are V +5, Xe +2, Se -2 and N -3.

Local structure and the atoms' vibrations of polymorph S223: near contacts, from the learned potential's harmonic phonons
| Pair | Contacts in the primitive cell | Mean length (Å) | Static variance (Å²) | Thermal σ² at 20 K (Å²) | At 300 K | Range of lengths (Å) | Range of σ² at 300 K |
| --- | --- | --- | --- | --- | --- | --- | --- |
| N–N | 4 | 1.098 | 0.0000 | 0.0010 | 0.0010 | 1.098 to 1.098 | 0.0010 to 0.0010 |
| Xe–N | 56 | 4.072 | 0.0316 | 0.0415 | 0.4460 | 3.752 to 4.456 | 0.1457 to 1.5942 |
| V–Se | 60 | 2.563 | 0.0016 | 0.0024 | 0.0055 | 2.479 to 2.644 | 0.0043 to 0.0072 |
| Se–Se | 8 | 2.329 | 0.0025 | 0.0017 | 0.0038 | 2.279 to 2.406 | 0.0022 to 0.0077 |
| Se–Xe | 35 | 4.282 | 0.0942 | 0.0117 | 0.1328 | 3.927 to 5.039 | 0.0584 to 0.3749 |
| Xe–Xe | 62 | 4.408 | 0.0713 | 0.0175 | 0.2205 | 4.060 to 5.232 | 0.0624 to 0.7725 |

The atoms' vibrations in S223, where β is the reduced partition function ratio for a nominal isotope one unit heavier than the element's mean mass
| Element | Kinetic energy at 300 K (meV) | Mean force constant (N/m) | 1000 ln β per mass unit at 300 K | At 600 K |
| --- | --- | --- | --- | --- |
| N | 69.02 | 766 | 77.94 | 30.86 |
| V | 43.59 | 200 | 3.58 | 0.92 |
| Se | 40.90 | 136 | 1.02 | 0.26 |
| Xe | 38.85 | 7 | 0.02 | 0.01 |

Limits and warnings
The motion is harmonic, so the peaks are symmetric. These values have no error bar of their own.
For these phonons DFT's structure of S223 was relaxed afresh in the learned potential, which changed it by 4.8% in volume and up to 0.86 Å in an atom's place. The phonons are those of the result, which can differ from the search's structure too.
With the force constants interpolated between the supercell's own wave vectors, S223 has imaginary modes down to 0.10i THz, which are left out of any sum that meets them. At q = (1/2, 0, 0) in the conventional cell's reciprocal axes, interpolation gives 0.10i THz, and a supercell that holds that wave vector gives 0.10i THz. So the potential has a weak instability there, and values that hang on the lowest modes are unsure.
The potential has no spins, so magnetic order, its heat capacity and its coupling to the lattice are left out.
In S223 101% of the rms force at 100 K isn't harmonic, so its values at that temperature and above are rough.
No separate long-range electric term is added to the phonons, so the splitting of longitudinal from transverse optical modes is missing at Γ and rough near it.
The Xe–N shell has no clear end, as the next distance after 4.456 Å is 4.542 Å.
The Se–Xe shell has no clear end, as the next distance after 5.039 Å is 5.312 Å.
The Xe–Xe shell has no clear end, as the next distance after 5.232 Å is 5.471 Å.
A shell ends at the widest gap in its distances that begins within 1.35 times the shortest. For loose contacts a small change of structure can move that end far, so their counts and means can't be compared between polymorphs. The Xe–N contacts stop at 4.456 Å, and the next is at 4.542 Å. The Se–Xe contacts stop at 5.039 Å, and the next is at 5.312 Å. The Xe–Xe contacts stop at 5.232 Å, and the next is at 5.471 Å.

Wall time and hardware
The phonons, the pair distributions and the neutron spectra together, in the learned potential, for S223 (56 atoms in the cell): 58 s on one H100 and 20 CPU cores, both shared with up to five other calculations.
